# Searches of neighbouring compositions: MgTiH2N

DFT here is VASP in r²SCAN+rVV10. “The potential” is a learned interatomic potential.

Ti2H2N, as DFT relaxed it:
P-3m1; a 3.035, b 3.035, c 4.985, α 90.0, β 90.0, γ 120.0
Ti 2d 0.333 0.667 0.731
H 2d 0.333 0.667 0.112
N 1b 0.000 0.000 0.500
Ti has 7 H/N at 1.90–2.10 Å; Ti–Ti contacts of 2.89–3.04 Å.

The relaxation of Ti2H2N on the coarser k-mesh, printed by the script:
step  energy/eV  volume/Å³  force/(eV/Å)  pressure/GPa  cycles
   1  -51.50965     39.543         0.183         1.049       8
   2  -51.51205     39.819        0.0071         0.011       9
   3  -51.51629     39.819         0.093        -0.026       9
   4  -51.51688     39.772        0.0047         0.017      10

VASP's OSZICAR for Ti2H2N, on the final 13×13×7 k-mesh:
       N       E                     dE             d eps       ncg     rms          rms(c)
DAV:   1    -0.515862915300E+02   -0.51586E+02   -0.83157E-01 12136   0.175E+01    0.180E+00
DAV:   2    -0.515251700076E+02    0.61122E-01   -0.14377E-01 13912   0.864E+00    0.572E-01
DAV:   3    -0.515204063005E+02    0.47637E-02   -0.21659E-02 15568   0.267E+00    0.240E-01
DAV:   4    -0.515211221388E+02   -0.71584E-03   -0.14000E-03 11672   0.300E-01    0.114E-01
DAV:   5    -0.515213312394E+02   -0.20910E-03   -0.29019E-04 15024   0.226E-01    0.227E-02
DAV:   6    -0.515213344215E+02   -0.31822E-05   -0.23268E-05 13752   0.805E-02    0.552E-03
DAV:   7    -0.515213381136E+02   -0.36920E-05   -0.17438E-06  7576   0.247E-02    0.174E-03
DAV:   8    -0.515213376836E+02    0.42995E-06   -0.45610E-07  6712   0.174E-02
   1 F= -.51521338E+02 E0= -.51516879E+02  d E =-.891806E-02

MgTi2H2N2, as DFT relaxed it:
R3m; a 3.020, b 3.020, c 22.814, α 90.0, β 90.0, γ 120.0
Mg 3a 0.667 0.333 0.011
Ti 3a 0.667 0.333 0.238
Ti 3a 0.000 0.000 0.134
H 3a 0.667 0.333 0.102
H 3a 0.000 0.000 0.053
N 3a 0.000 0.000 0.290
N 3a 0.333 0.667 0.186
Mg has 6 H/N at 1.99–2.13 Å; Ti has 6 or 7 H/N at 1.85–2.12 Å; Ti–Ti contacts of 2.94–3.02 Å.

The relaxation of MgTi2H2N2 on the coarser k-mesh, printed by the script:
step  energy/eV  volume/Å³  force/(eV/Å)  pressure/GPa  cycles
   1  -67.40581      59.95        0.2791         0.341      10
   2  -67.40898     60.083        0.0189         0.008      12

VASP's OSZICAR for MgTi2H2N2, on the final 13×13×5 k-mesh:
       N       E                     dE             d eps       ncg     rms          rms(c)
DAV:   1    -0.675802812513E+02   -0.67580E+02   -0.19015E+00 22776   0.217E+01    0.262E+00
DAV:   2    -0.675440134785E+02    0.36268E-01   -0.24056E+00 25704   0.213E+01    0.285E+00
DAV:   3    -0.674189458826E+02    0.12507E+00   -0.16675E+00 27168   0.123E+01    0.924E-01
DAV:   4    -0.674085019122E+02    0.10444E-01   -0.10471E-01 26496   0.330E+00    0.276E-01
DAV:   5    -0.674098229233E+02   -0.13210E-02   -0.64485E-03 28992   0.859E-01    0.102E-01
DAV:   6    -0.674098951587E+02   -0.72235E-04   -0.59500E-04 25784   0.237E-01    0.354E-02
DAV:   7    -0.674099069356E+02   -0.11777E-04   -0.66171E-05 24376   0.105E-01    0.958E-03
DAV:   8    -0.674099068812E+02    0.54455E-07   -0.22776E-06 13648   0.293E-02
   1 F= -.67409907E+02 E0= -.67407938E+02  d E =-.393827E-02

MgTi3H2N3, as DFT relaxed it:
R3m; a 3.007, b 3.007, c 30.233, α 90.0, β 90.0, γ 120.0
Mg 3a 0.000 0.000 0.093
Ti 3a 0.333 0.667 0.001
Ti 3a 0.667 0.333 0.254
Ti 3a 0.333 0.667 0.173
H 3a 0.000 0.000 0.024
H 3a 0.333 0.667 0.062
N 3a 0.667 0.333 0.134
N 3a 0.000 0.000 0.214
N 3a 0.333 0.667 0.294
Mg has 6 H/N at 1.98–2.13 Å; Ti has 6 or 7 H/N at 1.85–2.13 Å; Ti–Ti contacts of 2.98–3.01 Å.

The relaxation of MgTi3H2N3 on the coarser k-mesh, printed by the script:
step  energy/eV  volume/Å³  force/(eV/Å)  pressure/GPa  cycles
   1  -95.17633     78.665        0.1402         0.682      11
   2   -95.1782     78.897        0.0203         0.017      13
   3   -95.1782     78.906        0.0037         0.021      16

VASP's OSZICAR for MgTi3H2N3, on the final 13×13×4 k-mesh:
       N       E                     dE             d eps       ncg     rms          rms(c)
DAV:   1    -0.968722602225E+02   -0.96872E+02   -0.14152E+01 28542   0.353E+01    0.718E+00
DAV:   2    -0.100180064837E+03   -0.33078E+01   -0.59132E+01 28088   0.597E+01    0.143E+01
DAV:   3    -0.954421349065E+02    0.47379E+01   -0.23220E+01 28112   0.523E+01    0.512E+00
DAV:   4    -0.952277784674E+02    0.21436E+00   -0.17899E+00 30320   0.113E+01    0.174E+00
DAV:   5    -0.952048329406E+02    0.22946E-01   -0.14583E-01 28504   0.461E+00    0.103E+00
DAV:   6    -0.951914636854E+02    0.13369E-01   -0.48022E-02 30160   0.238E+00    0.425E-01
DAV:   7    -0.951910835481E+02    0.38014E-03   -0.25344E-02 31232   0.199E+00    0.173E-01
DAV:   8    -0.951909213792E+02    0.16217E-03   -0.39485E-03 28152   0.832E-01    0.624E-02
DAV:   9    -0.951910278239E+02   -0.10644E-03   -0.46639E-04 29048   0.246E-01    0.358E-02
DAV:  10    -0.951909961248E+02    0.31699E-04   -0.10976E-04 28688   0.152E-01    0.879E-03
DAV:  11    -0.951909975464E+02   -0.14216E-05   -0.25246E-05 23910   0.500E-02
   1 F= -.95190998E+02 E0= -.95182984E+02  d E =-.160269E-01

Mg2TiH2N2, as DFT relaxed it:
P2/c; a 9.073, b 3.004, c 5.206, α 90.0, β 101.1, γ 90.0
Mg 4g 0.220 0.254 0.490
Ti 2f 0.500 0.771 0.750
H 4g 0.117 0.750 0.623
N 4g 0.629 0.241 0.626
Mg has 6 H/N at 1.95–2.21 Å; Ti has 6 N at 2.02–2.14 Å; Ti–Ti contacts of 2.95–3.00 Å.

The relaxation of Mg2TiH2N2 on the coarser k-mesh, printed by the script:
step   energy/eV  volume/Å³  force/(eV/Å)  pressure/GPa  cycles
   1  -109.75645    139.817        0.1082         0.069      11
   2  -109.75119    137.033        0.0834         1.284      10
   3  -109.75915    139.266        0.0153         0.066      10

VASP's OSZICAR for Mg2TiH2N2, on the final 8×5×3 k-mesh:
       N       E                     dE             d eps       ncg     rms          rms(c)
DAV:   1    -0.111731969461E+03   -0.11173E+03   -0.71293E+00  6944   0.490E+01    0.755E+00
DAV:   2    -0.110032638700E+03    0.16993E+01   -0.55384E+00  6928   0.378E+01    0.377E+00
DAV:   3    -0.109790425698E+03    0.24221E+00   -0.10138E+00  7168   0.160E+01    0.754E-01
DAV:   4    -0.109777128959E+03    0.13297E-01   -0.18120E-01  7040   0.631E+00    0.762E-01
DAV:   5    -0.109764881751E+03    0.12247E-01   -0.60440E-02  6784   0.371E+00    0.211E-01
DAV:   6    -0.109765064868E+03   -0.18312E-03   -0.10295E-02  7192   0.794E-01    0.166E-01
DAV:   7    -0.109764599769E+03    0.46510E-03   -0.26546E-03  7072   0.653E-01    0.762E-02
DAV:   8    -0.109764651562E+03   -0.51793E-04   -0.10259E-03  7192   0.502E-01    0.698E-02
DAV:   9    -0.109764531601E+03    0.11996E-03   -0.24213E-04  6896   0.260E-01    0.355E-03
DAV:  10    -0.109764535658E+03   -0.40561E-05   -0.24315E-05  6072   0.375E-02
   1 F= -.10976454E+03 E0= -.10976454E+03  d E =-.105737E-35

TiH2, as DFT relaxed it:
Fm-3m; a 4.394, b 4.394, c 4.394, α 90.0, β 90.0, γ 90.0
Ti 4a 0.000 0.000 0.000
H 8c 0.250 0.750 0.750
Ti has 8 H at 1.90 Å.

The relaxation of TiH2 on the coarser k-mesh, printed by the script:
step  energy/eV  volume/Å³  force/(eV/Å)  pressure/GPa  cycles
   1  -23.41709     21.428             0        -1.499       7
   2  -23.41822     21.145             0         0.497       9
   3  -23.41817     21.215             0        -0.021      11

VASP's OSZICAR for TiH2, on the final 13×13×13 k-mesh:
       N       E                     dE             d eps       ncg     rms          rms(c)
DAV:   1    -0.234233066358E+02   -0.23423E+02   -0.22369E-01  5952   0.489E+00    0.423E-01
DAV:   2    -0.234226825106E+02    0.62413E-03   -0.28774E-03  6504   0.111E+00    0.182E-01
DAV:   3    -0.234229602812E+02   -0.27777E-03   -0.41502E-04  6048   0.147E-01    0.945E-02
DAV:   4    -0.234231460721E+02   -0.18579E-03   -0.18086E-04  6320   0.104E-01    0.128E-02
DAV:   5    -0.234231499731E+02   -0.39011E-05   -0.49087E-06  6144   0.325E-02    0.471E-03
DAV:   6    -0.234231505760E+02   -0.60283E-06   -0.20060E-07  4328   0.844E-03
   1 F= -.23423151E+02 E0= -.23418426E+02  d E =-.944838E-02

MgTi3N4, as DFT relaxed it:
Cmmm; a 6.000, b 8.461, c 2.987, α 90.0, β 90.0, γ 90.0
Mg 2a 0.000 0.000 0.000
Ti 2b 0.500 0.000 0.000
Ti 4f 0.250 0.250 0.500
N 4h 0.258 0.000 0.500
N 4i 0.500 0.752 0.000
Mg has 6 N at 2.13–2.15 Å; Ti has 6 N at 2.08–2.12 Å; Ti–Ti contacts of 2.99–3.00 Å.

The relaxation of MgTi3N4 on the coarser k-mesh, printed by the script:
step  energy/eV  volume/Å³  force/(eV/Å)  pressure/GPa  cycles
   1  -99.49431      76.77        0.1824        -3.429       8
   2  -99.50724     75.763        0.0076         0.171      10
   3  -99.50717     75.811        0.0006         0.037      11

VASP's OSZICAR for MgTi3N4, on the final 11×7×7 k-mesh:
       N       E                     dE             d eps       ncg     rms          rms(c)
DAV:   1    -0.999450193233E+02   -0.99945E+02   -0.34956E+00 13872   0.337E+01    0.402E+00
DAV:   2    -0.995741675505E+02    0.37085E+00   -0.21636E+00 14224   0.247E+01    0.204E+00
DAV:   3    -0.995077164061E+02    0.66451E-01   -0.34929E-01 14192   0.113E+01    0.857E-01
DAV:   4    -0.995000955468E+02    0.76209E-02   -0.47892E-02 14352   0.375E+00    0.337E-01
DAV:   5    -0.995014078073E+02   -0.13123E-02   -0.99081E-03 14736   0.103E+00    0.852E-02
DAV:   6    -0.995013036496E+02    0.10416E-03   -0.87323E-04 14576   0.447E-01    0.381E-02
DAV:   7    -0.995013251362E+02   -0.21487E-04   -0.30093E-04 14576   0.171E-01    0.150E-02
DAV:   8    -0.995013218493E+02    0.32869E-05   -0.23692E-05 13096   0.627E-02    0.407E-03
DAV:   9    -0.995013218303E+02    0.18997E-07   -0.17042E-06  9192   0.230E-02
   1 F= -.99501322E+02 E0= -.99494451E+02  d E =-.137419E-01

Mg3H3N, as DFT relaxed it:
Pm-3m; a 4.175, b 4.175, c 4.175, α 90.0, β 90.0, γ 90.0
Mg 3d 0.000 0.500 0.000
H 3c 0.500 0.000 0.500
N 1a 0.000 0.000 0.000
Mg has 2 N at 2.09 Å.

The relaxation of Mg3H3N on the coarser k-mesh, printed by the script:
step  energy/eV  volume/Å³  force/(eV/Å)  pressure/GPa  cycles
   1  -35.35772     72.696             0         0.098       7
   2   -35.3578     72.777             0        -0.035       9

VASP's OSZICAR for Mg3H3N, on the final 6×6×6 k-mesh:
       N       E                     dE             d eps       ncg     rms          rms(c)
DAV:   1    -0.353624914112E+02   -0.35362E+02   -0.95719E-01  1488   0.416E+00    0.513E-01
DAV:   2    -0.353614606610E+02    0.10308E-02   -0.25734E-02  1840   0.658E-01    0.316E-01
DAV:   3    -0.353594188603E+02    0.20418E-02   -0.25507E-03  1456   0.196E-01    0.110E-01
DAV:   4    -0.353592732636E+02    0.14560E-03   -0.63422E-04  1632   0.110E-01    0.326E-02
DAV:   5    -0.353592854187E+02   -0.12155E-04   -0.44102E-05  1520   0.225E-02    0.902E-03
DAV:   6    -0.353592855149E+02   -0.96217E-07   -0.12514E-05  1824   0.207E-02
   1 F= -.35359286E+02 E0= -.35359286E+02  d E =-.903507E-14

MgTi5N6, as DFT relaxed it:
C2/m; a 5.178, b 8.957, c 5.181, α 90.0, β 109.5, γ 90.0
Mg 2a 0.000 0.000 0.000
Ti 4h 0.500 0.663 0.500
Ti 4g 0.500 0.834 0.000
Ti 2d 0.500 0.000 0.500
N 8j 0.748 0.832 0.746
N 4i 0.749 0.000 0.248
Mg has 6 N at 2.11–2.13 Å; Ti has 6 N at 2.10–2.13 Å; Ti–Ti contacts of 2.92–3.02 Å.

The relaxation of MgTi5N6 on the coarser k-mesh, printed by the script:
step   energy/eV  volume/Å³  force/(eV/Å)  pressure/GPa  cycles
   1   -155.4589    114.637        0.3601        -3.299      13
   2  -155.49103    113.173         0.099         0.145      12
   3  -155.49158    113.216        0.0156         0.089      12

VASP's OSZICAR for MgTi5N6, on the final 8×8×7 k-mesh:
       N       E                     dE             d eps       ncg     rms          rms(c)
DAV:   1    -0.155648628954E+03   -0.15565E+03   -0.36634E+00 28708   0.258E+01    0.270E+00
DAV:   2    -0.155611197619E+03    0.37431E-01   -0.10170E+00 28724   0.176E+01    0.247E+00
DAV:   3    -0.155496952043E+03    0.11425E+00   -0.31028E-01 29916   0.940E+00    0.751E-01
DAV:   4    -0.155500905168E+03   -0.39531E-02   -0.57579E-02 29532   0.316E+00    0.469E-01
DAV:   5    -0.155500733317E+03    0.17185E-03   -0.15273E-02 29276   0.192E+00    0.250E-01
DAV:   6    -0.155501260520E+03   -0.52720E-03   -0.44434E-03 29796   0.831E-01    0.681E-02
DAV:   7    -0.155501397463E+03   -0.13694E-03   -0.12380E-03 29284   0.374E-01    0.311E-02
DAV:   8    -0.155501414220E+03   -0.16758E-04   -0.29561E-04 29628   0.186E-01    0.834E-03
DAV:   9    -0.155501422231E+03   -0.80104E-05   -0.82281E-05 19220   0.730E-02    0.346E-03
DAV:  10    -0.155501424900E+03   -0.26692E-05   -0.28429E-05 17028   0.533E-02
   1 F= -.15550142E+03 E0= -.15549209E+03  d E =-.186647E-01

The lowest states of the two searches for MgTi2H2N2, in the potential:
group  atoms  Å³/atom  meV/atom
R3m        7     8.56       0.0
P63mc     14     8.54       1.8
P-3m1     14     8.57      15.9
P3m1      28     8.57      16.6
R3m       28     8.54      17.5
Cm        28     8.52      25.5
P1        21     8.52      26.4
Cm        14     8.50      26.7
Pm        14     8.50      32.2
Cm        28     8.51      38.4
P1        28     8.52      42.0
P1        21     8.57      42.3

The lowest of them:
R3m; a 3.017, b 3.017, c 22.810, α 90.0, β 90.0, γ 120.0
Mg 3a 0.667 0.333 0.656
Ti 3a 0.667 0.333 0.429
Ti 3a 0.333 0.667 0.533
H 3a 0.667 0.333 0.564
H 3a 0.333 0.667 0.614
N 3a 0.333 0.667 0.377
N 3a 0.000 0.000 0.480
Mg has 6 H/N at 1.98–2.14 Å; Ti has 6 or 7 H/N at 1.85–2.12 Å; Ti–Ti contacts of 2.95–3.02 Å.

The lowest states of the two searches for MgTi3H2N3, in the potential:
group  atoms  Å³/atom  meV/atom
R3m        9     8.74       0.0
R3m       18     8.71       9.8
Pm        18     8.65      11.2
Cm        27     8.70      12.1
Pm        18     8.65      13.2
Cm        27     8.69      14.9
Cm        27     9.34      59.4
C2/m      18    10.02      81.3
Cm         9     9.28      83.6
Cm        27     9.56      86.3
Cm        27     9.32      94.7
Cm        27     9.51      95.2

The lowest of them:
R3m; a 3.006, b 3.006, c 30.158, α 90.0, β 90.0, γ 120.0
Mg 3a 0.667 0.333 0.240
Ti 3a 0.333 0.667 0.333
Ti 3a 0.000 0.000 0.079
Ti 3a 0.333 0.667 0.160
H 3a 0.667 0.333 0.310
H 3a 0.333 0.667 0.271
N 3a 0.000 0.000 0.199
N 3a 0.667 0.333 0.120
N 3a 0.333 0.667 0.040
Mg has 6 H/N at 1.97–2.13 Å; Ti has 6 or 7 H/N at 1.85–2.12 Å; Ti–Ti contacts of 2.97–3.01 Å.

The lowest states of the two searches for MgTi4H2N4, in the potential:
group  atoms  Å³/atom  meV/atom
Pmn21     22     9.32       0.0
P21/m     22     9.42       0.1
P21/m     22     9.42       0.1
Pm        22     9.30       7.8
Pm        22     9.46      11.8
Pm        22     9.29      15.6
Pm        22     9.29      15.6
Pm        22     9.29      18.6
Pm        22     9.29      18.6
Pm        22     9.30      19.5
Pm        22     9.30      19.5
Pm        22     9.29      22.6

The lowest of them:
Pmn21; a 2.998, b 16.363, c 4.180, α 90.0, β 90.0, γ 90.0
Mg 2a 0.500 0.076 0.507
Ti 2a 0.000 0.546 0.985
Ti 2a 0.500 0.270 0.484
Ti 2a 0.000 0.362 0.984
Ti 2a 0.000 0.189 0.986
H 2a 0.500 0.985 0.193
H 2a 0.000 0.885 0.490
N 2a 0.500 0.823 0.984
N 2a 0.000 0.363 0.485
N 2a 0.000 0.726 0.484
N 2a 0.500 0.454 0.984
Mg has 6 H/N at 1.96–2.23 Å; Ti has 6 H/N at 1.93–2.14 Å; Ti–Ti contacts of 2.84–3.02 Å.

The lowest of them:
Cm; a 5.211, b 3.008, c 19.958, α 90.0, β 90.0, γ 90.0
Mg 2a 0.093 0.000 0.520
Mg 2a 0.759 0.000 0.938
Mg 2a 0.424 0.000 0.729
Mg 2a 0.760 0.000 0.318
Ti 2a 0.426 0.000 0.072
Ti 2a 0.093 0.000 0.193
H 2a 0.758 0.000 0.776
H 2a 0.426 0.000 0.567
H 2a 0.092 0.000 0.894
H 2a 0.091 0.000 0.685
H 2a 0.426 0.000 0.979
H 2a 0.093 0.000 0.036
H 2a 0.093 0.000 0.364
H 2a 0.759 0.000 0.476
N 2a 0.426 0.000 0.251
N 2a 0.759 0.000 0.134
Mg has 6 H/N at 1.92–2.19 Å; Ti has 6 or 7 H/N at 1.86–2.13 Å; Ti–Ti contacts of 2.98–3.01 Å.

The lowest states of the two searches for MgTiHN, in the potential:
group  atoms  Å³/atom  meV/atom
Pm        24    10.92       0.0
Pm        24    10.89       2.5
Pm        32    10.40       3.7
P3m1      36    10.58       7.5
Pm        32    10.21       7.8
Pm        24    10.76       8.1
Cm        32    10.29       8.3
P1        48    10.69       8.3
P1        48    10.71       9.0
Pm        32    10.17       9.7
Pm        32    10.31      10.0
Cm        32    10.22      10.2

The lowest of them:
Pm; a 5.204, b 3.010, c 16.831, α 90.0, β 96.2, γ 90.0
Mg 1a 0.546 0.000 0.662
Mg 1b 0.049 0.500 0.664
Mg 1a 0.917 0.000 0.824
Mg 1b 0.437 0.500 0.872
Mg 1b 0.164 0.500 0.065
Mg 1a 0.674 0.000 0.066
Ti 1b 0.939 0.500 0.356
Ti 1a 0.438 0.000 0.356
Ti 1a 0.821 0.000 0.497
Ti 1b 0.322 0.500 0.498
Ti 1a 0.054 0.000 0.211
Ti 1b 0.554 0.500 0.210
H 1b 0.488 0.500 0.999
H 1b 0.003 0.500 0.546
H 1a 0.507 0.000 0.546
H 1b 0.111 0.500 0.786
H 1a 0.238 0.000 0.895
H 1a 0.976 0.000 0.007
N 1a 0.746 0.000 0.283
N 1a 0.131 0.000 0.429
N 1b 0.630 0.500 0.429
N 1b 0.246 0.500 0.283
N 1a 0.363 0.000 0.140
N 1b 0.862 0.500 0.141
Mg has 1 to 6 H/N at 1.89–2.16 Å; Ti has 6 H/N at 1.91–2.13 Å; Ti–Ti contacts of 2.93–3.01 Å.

The lowest states of the two searches for Mg2Ti2H3N2, in the potential:
group  atoms  Å³/atom  meV/atom
Cm        27     9.29       0.0
Cm        27     9.35       5.8
P1        54     9.31       8.4
Pm        18     9.53       8.8
Cm        27     9.46       9.9
Cm        27     9.72      10.1
Pmmn      18    10.72      45.9
Pm        18    10.62      62.3
Ama2      18    10.31      65.1
Pmm2      18    10.65      65.2
P21/m     18    10.42      66.2
Pmm2      18    10.62      66.4

The lowest of them:
Cm; a 15.977, b 3.051, c 11.470, α 90.0, β 116.2, γ 90.0
Mg 2a 0.223 0.000 0.604
Mg 2a 0.664 0.000 0.325
Mg 2a 0.892 0.000 0.614
Mg 2a 0.839 0.500 0.318
Mg 2a 0.046 0.500 0.614
Mg 2a 0.002 0.000 0.322
Ti 2a 0.707 0.000 0.095
Ti 2a 0.080 0.000 0.867
Ti 2a 0.874 0.500 0.091
Ti 2a 0.247 0.500 0.870
Ti 2a 0.040 0.000 0.092
Ti 2a 0.413 0.000 0.867
H 2a 0.949 0.000 0.802
H 2a 0.994 0.500 0.428
H 2a 0.856 0.500 0.685
H 2a 0.115 0.500 0.800
H 2a 0.178 0.500 0.661
H 2a 0.876 0.500 0.497
H 2a 0.279 0.000 0.797
H 2a 0.258 0.500 0.518
H 2a 0.134 0.000 0.429
N 2a 0.856 0.000 0.212
N 2a 0.061 0.500 0.982
N 2a 0.021 0.500 0.207
N 2a 0.227 0.000 0.983
N 2a 0.692 0.500 0.219
N 2a 0.394 0.500 0.981
Mg has 3 to 7 H/N at 1.86–2.12 Å; Ti has 6 or 7 H/N at 1.87–2.22 Å; Ti–Ti contacts of 2.89–2.93 Å.

The lowest states of the two searches for MgTiN, in the potential:
group  atoms  Å³/atom  meV/atom
R3m        6    13.07       0.0
R3m        6    13.07       0.0
P63mc     12    13.10       1.6
R3m       24    13.08       2.1
R3m       12    13.09       2.2
R3m       12    13.07       2.8
P3m1      12    13.08       4.2
R3m       12    13.06       4.8
P3m1       6    13.12       7.7
Cm        24    13.12       8.3
R3m        6    13.09       8.5
R3m        6    13.06       9.2

The lowest of them:
R3m; a 3.027, b 3.027, c 29.654, α 90.0, β 90.0, γ 120.0
Mg 3a 0.333 0.667 0.615
Mg 3a 0.000 0.000 0.523
Ti 3a 0.333 0.667 0.365
Ti 3a 0.667 0.333 0.443
N 3a 0.333 0.667 0.484
N 3a 0.000 0.000 0.403
Mg has 3 or 4 N at 2.10–3.99 Å; Ti has 3 or 6 N at 2.08–2.13 Å; Ti–Ti contacts of 2.91–3.03 Å.

The lowest states of the two searches for MgTiH3N, in the potential:
group  atoms  Å³/atom  meV/atom
P1        48     9.51       0.0
P1        12     9.56       0.1
P1        48     9.56       0.2
P1        24     9.56       0.2
P1        12     9.60       0.2
P1        48     9.68      25.9
P1        54     8.31      85.2
P1        54     7.95      86.4
P1        54     7.93      88.4
P1        54     7.97      89.1
P1        54     7.74      89.9
P1        54     7.94      94.1

The lowest of them:
P1; a 5.215, b 6.021, c 14.541, α 89.9, β 89.1, γ 90.0
Mg 0.423 0.703 0.410
Mg 0.446 0.706 0.889
Mg 0.923 0.453 0.410
Mg 0.946 0.956 0.889
Mg 0.423 0.203 0.410
Mg 0.446 0.206 0.889
Mg 0.923 0.953 0.409
Mg 0.946 0.456 0.889
Ti 0.272 0.955 0.060
Ti 0.098 0.704 0.226
Ti 0.772 0.705 0.060
Ti 0.598 0.954 0.226
Ti 0.272 0.455 0.060
Ti 0.098 0.204 0.226
Ti 0.772 0.205 0.060
Ti 0.598 0.454 0.226
H 0.754 0.703 0.470
H 0.262 0.954 0.276
H 0.254 0.453 0.470
H 0.781 0.707 0.825
H 0.281 0.956 0.825
H 0.888 0.912 0.657
H 0.592 0.454 0.354
H 0.762 0.704 0.276
H 0.754 0.203 0.470
H 0.386 0.755 0.655
H 0.983 0.993 0.639
H 0.486 0.672 0.641
H 0.093 0.703 0.354
H 0.262 0.454 0.276
H 0.254 0.953 0.470
H 0.888 0.410 0.656
H 0.282 0.456 0.825
H 0.983 0.494 0.640
H 0.592 0.954 0.354
H 0.762 0.204 0.276
H 0.093 0.204 0.354
H 0.485 0.172 0.640
H 0.781 0.207 0.825
H 0.388 0.256 0.655
N 0.108 0.706 0.981
N 0.435 0.705 0.141
N 0.608 0.956 0.981
N 0.935 0.955 0.141
N 0.108 0.206 0.981
N 0.435 0.205 0.141
N 0.608 0.456 0.981
N 0.935 0.455 0.141
Mg has 6 H/N at 1.92–2.20 Å; Ti has 6 or 7 H/N at 1.86–2.13 Å; H–H contacts of 0.74 Å; Ti–Ti contacts of 2.98–3.01 Å.

The lowest states of the two searches for Mg2TiH2N2, in the potential:
group  atoms  Å³/atom  meV/atom
P2/c      14     9.99       0.0
C2/c      14     9.99       0.0
R-3m       7     9.96       0.2
R-3m       7     9.95       0.2
P-1       42    10.12       1.3
P1        21    10.12       1.4
P-1       56    10.18       2.0
P-1       28    10.20       2.1
Pc        42    10.25       2.6
P1        21    10.24       2.7
P1        42    10.38       4.0
R-3m       7    10.35       4.1

The lowest of them:
P2/c; a 9.117, b 3.002, c 5.205, α 90.0, β 101.0, γ 90.0
Mg 4g 0.220 0.253 0.490
Ti 2f 0.500 0.769 0.750
H 4g 0.120 0.750 0.623
N 4g 0.628 0.242 0.626
Mg has 6 H/N at 1.95–2.21 Å; Ti has 6 N at 2.02–2.14 Å; Ti–Ti contacts of 2.95–3.00 Å.

The lowest states of the two searches for Ti2H2N, in the potential:
group  atoms  Å³/atom  meV/atom
P-3m1      5     7.91       0.0
P-3m1      5     7.91       0.0
P-3m1     10     7.92      19.1
C2/m      30     7.90      27.0
C2/m      20     7.90      38.4
Pm        30     7.96      48.6
C2/m      30     7.95      49.4
C2/m      15     7.90      50.6
C2/m      30     7.89      52.4
Pmmn      30     8.05      53.1
Cmcm      30     8.04      60.7
Pm        30     7.96      67.3

The lowest of them:
P-3m1; a 3.029, b 3.029, c 4.977, α 90.0, β 90.0, γ 120.0
Ti 2d 0.333 0.667 0.732
H 2d 0.333 0.667 0.112
N 1b 0.000 0.000 0.500
Ti has 7 H/N at 1.89–2.09 Å; Ti–Ti contacts of 2.89–3.03 Å.
